# Searches of neighbouring compositions: Sr6Ti3Ge2RuO18

DFT here is VASP in r²SCAN+rVV10. “The potential” is a learned interatomic potential.

Sr4Ti2GeRuO12, as DFT relaxed it:
R-3m; a 5.477, b 5.477, c 53.779, α 90.0, β 90.0, γ 120.0
Sr 6c 0.667 0.333 0.146
Sr 6c 0.333 0.667 0.228
Sr 6c 0.667 0.333 0.270
Sr 6c 0.000 0.000 0.312
Ti 6c 0.000 0.000 0.249
Ti 3b 0.333 0.667 0.167
Ti 3a 0.000 0.000 0.000
Ge 6c 0.667 0.333 0.208
Ru 6c 0.333 0.667 0.291
O 18h 0.165 0.330 0.270
O 18h 0.830 0.660 0.228
O 18h 0.502 0.005 0.188
O 18h 0.166 0.332 0.021
Sr has 12 O at 2.72–2.78 Å; Ti has 6 O at 1.93–1.96 Å; Ge has 6 O at 1.90 Å; Ru has 6 O at 1.95–1.97 Å.

The relaxation of Sr4Ti2GeRuO12 on the coarser k-mesh, printed by the script:
step   energy/eV  volume/Å³  force/(eV/Å)  pressure/GPa  cycles
   1  -548.88773    461.992        0.2447         1.514      23
   2  -548.90952    465.533        0.0243          0.06      16
   3  -548.87824    465.533        0.1515         0.056      24
   4  -548.87921     465.65         0.013         0.107      19

VASP's OSZICAR for Sr4Ti2GeRuO12, on the final 7×7×2 k-mesh:
       N       E                     dE             d eps       ncg     rms          rms(c)
DAV:   1     0.768142704892E+04    0.76814E+04   -0.15083E+05 36872   0.321E+03
DAV:   2     0.152247196837E+04   -0.61590E+04   -0.56017E+04 34296   0.150E+03
DAV:   3    -0.342891258961E+03   -0.18654E+04   -0.17199E+04 47744   0.580E+02
DAV:   4    -0.714716425771E+03   -0.37183E+03   -0.35650E+03 51192   0.321E+02
DAV:   5    -0.766699659626E+03   -0.51983E+02   -0.50756E+02 54272   0.123E+02
DAV:   6    -0.774389351266E+03   -0.76897E+01   -0.75173E+01 54272   0.581E+01    0.681E+01
DAV:   7    -0.567109473781E+03    0.20728E+03   -0.11445E+02 49304   0.542E+01    0.429E+01
DAV:   8    -0.548399345709E+03    0.18710E+02   -0.15345E+02 51112   0.634E+01    0.270E+01
DAV:   9    -0.548975169953E+03   -0.57582E+00   -0.18724E+01 52016   0.332E+01    0.247E+01
DAV:  10    -0.548987021783E+03   -0.11852E-01   -0.19652E+00 52752   0.817E+00    0.189E+01
DAV:  11    -0.548854491981E+03    0.13253E+00   -0.60891E-01 50152   0.754E+00    0.152E+01
DAV:  12    -0.548964780396E+03   -0.11029E+00   -0.14843E+00 44480   0.799E+00    0.510E+00
DAV:  13    -0.548878007887E+03    0.86773E-01   -0.35365E-01 51504   0.444E+00    0.153E+00
DAV:  14    -0.548889969365E+03   -0.11961E-01   -0.10339E-01 52304   0.167E+00    0.136E+00
DAV:  15    -0.548897027274E+03   -0.70579E-02   -0.13077E-02 52032   0.103E+00    0.838E-01
DAV:  16    -0.548896909124E+03    0.11815E-03   -0.69381E-03 48288   0.458E-01    0.748E-01
DAV:  17    -0.548896691659E+03    0.21746E-03   -0.22474E-03 51256   0.234E-01    0.732E-01
DAV:  18    -0.548896745391E+03   -0.53731E-04   -0.19290E-04 44864   0.885E-02    0.683E-01
DAV:  19    -0.548896728430E+03    0.16961E-04   -0.18299E-05 23664   0.429E-02    0.532E-01
DAV:  20    -0.548896725578E+03    0.28511E-05   -0.82621E-04 46736   0.174E-01    0.195E-01
DAV:  21    -0.548896735112E+03   -0.95333E-05   -0.80920E-05 36536   0.623E-02
   1 F= -.54889674E+03 E0= -.54887919E+03  d E =-.350939E-01  mag=     3.9979

Sr3TiGeRuO9, as DFT relaxed it:
I4/m; a 5.443, b 5.443, c 23.467, α 90.0, β 90.0, γ 90.0
Sr 8g 0.500 0.000 0.587
Sr 4d 0.500 0.000 0.750
Ti 4e 0.500 0.500 0.832
Ge 4e 0.500 0.500 0.668
Ru 2a 0.500 0.500 0.500
Ru 2b 0.000 0.000 0.500
O 8h 0.798 0.299 0.500
O 16i 0.759 0.250 0.832
O 4e 0.500 0.500 0.587
O 4e 0.500 0.500 0.914
O 4e 0.500 0.500 0.749
Sr has 12 O at 2.56–3.07 Å; Ti has 6 O at 1.92–1.96 Å; Ge has 6 O at 1.89–1.92 Å; Ru has 6 O at 1.96–2.03 Å.

The relaxation of Sr3TiGeRuO9 on the coarser k-mesh, printed by the script:
step   energy/eV  volume/Å³  force/(eV/Å)  pressure/GPa  cycles
   1  -409.75965    343.916        0.0836         2.064      20
   2  -409.78612    347.412        0.0401          0.19      13
   3   -409.7867    347.993        0.0072        -0.291      16
   4   -409.7871    347.594        0.0054        -0.025      16

VASP's OSZICAR for Sr3TiGeRuO9, on the final 6×6×3 k-mesh:
       N       E                     dE             d eps       ncg     rms          rms(c)
DAV:   1     0.542945221417E+04    0.54295E+04   -0.11920E+05 28308   0.347E+03
DAV:   2     0.106312500689E+04   -0.43663E+04   -0.38985E+04 24804   0.155E+03
DAV:   3    -0.332422828221E+03   -0.13955E+04   -0.12986E+04 33472   0.549E+02
DAV:   4    -0.549715361386E+03   -0.21729E+03   -0.21085E+03 36184   0.267E+02
DAV:   5    -0.572478346053E+03   -0.22763E+02   -0.22258E+02 38984   0.910E+01
DAV:   6    -0.574926237417E+03   -0.24479E+01   -0.23923E+01 38944   0.293E+01    0.613E+01
DAV:   7    -0.421175319761E+03    0.15375E+03   -0.82995E+01 35096   0.506E+01    0.380E+01
DAV:   8    -0.409164406559E+03    0.12011E+02   -0.79654E+01 36880   0.535E+01    0.249E+01
DAV:   9    -0.409787532286E+03   -0.62313E+00   -0.93971E+00 35376   0.207E+01    0.236E+01
DAV:  10    -0.409805517207E+03   -0.17985E-01   -0.10593E+00 38088   0.595E+00    0.196E+01
DAV:  11    -0.409735951427E+03    0.69566E-01   -0.76741E-01 33616   0.570E+00    0.103E+01
DAV:  12    -0.409733099389E+03    0.28520E-02   -0.65294E-01 35168   0.579E+00    0.429E+00
DAV:  13    -0.409760745546E+03   -0.27646E-01   -0.91002E-02 37176   0.194E+00    0.258E+00
DAV:  14    -0.409767976353E+03   -0.72308E-02   -0.21757E-02 36288   0.937E-01    0.159E+00
DAV:  15    -0.409771359704E+03   -0.33834E-02   -0.98469E-03 35120   0.821E-01    0.524E-01
DAV:  16    -0.409771331208E+03    0.28496E-04   -0.20464E-03 37896   0.311E-01    0.380E-01
DAV:  17    -0.409771348774E+03   -0.17566E-04   -0.42611E-04 37952   0.116E-01    0.363E-01
DAV:  18    -0.409771327051E+03    0.21723E-04   -0.15469E-04 30624   0.681E-02    0.142E-01
DAV:  19    -0.409771251935E+03    0.75116E-04   -0.23592E-04 32632   0.836E-02    0.664E-02
DAV:  20    -0.409771253939E+03   -0.20031E-05   -0.42455E-05 22312   0.538E-02
   1 F= -.40977125E+03 E0= -.40976594E+03  d E =-.106251E-01  mag=     3.9999

Sr5Ti2Ge2RuO15, as DFT relaxed it:
R-3m; a 5.455, b 5.455, c 33.501, α 90.0, β 90.0, γ 120.0
Sr 6c 0.333 0.667 0.966
Sr 6c 0.333 0.667 0.768
Sr 3b 0.667 0.333 0.833
Ti 6c 0.667 0.333 0.932
Ge 6c 0.000 0.000 0.801
Ru 3a 0.000 0.000 0.000
O 18h 0.497 0.993 0.899
O 9d 0.167 0.333 0.833
O 18h 0.502 0.003 0.701
Sr has 12 O at 2.69–2.77 Å; Ti has 6 O at 1.93–1.96 Å; Ge has 6 O at 1.89–1.92 Å; Ru has 6 O at 1.96 Å.

The relaxation of Sr5Ti2Ge2RuO15 on the coarser k-mesh, printed by the script:
step   energy/eV  volume/Å³  force/(eV/Å)  pressure/GPa  cycles
   1  -337.29984    285.123        0.0661         1.812      52
   2   -337.3161    287.734        0.0166         0.022      13

VASP's OSZICAR for Sr5Ti2Ge2RuO15, on the final 7×7×3 k-mesh:
       N       E                     dE             d eps       ncg     rms          rms(c)
DAV:   1     0.454370188589E+04    0.45437E+04   -0.96380E+04 33822   0.370E+03
DAV:   2     0.993797816560E+03   -0.35499E+04   -0.31698E+04 29728   0.164E+03
DAV:   3    -0.249832169206E+03   -0.12436E+04   -0.11547E+04 40992   0.579E+02
DAV:   4    -0.448292977358E+03   -0.19846E+03   -0.19365E+03 42968   0.280E+02
DAV:   5    -0.468707956081E+03   -0.20415E+02   -0.20180E+02 46768   0.979E+01
DAV:   6    -0.470598053978E+03   -0.18901E+01   -0.18692E+01 46512   0.303E+01    0.552E+01
DAV:   7    -0.348081305278E+03    0.12252E+03   -0.43157E+01 41952   0.537E+01    0.347E+01
DAV:   8    -0.337244618493E+03    0.10837E+02   -0.81569E+01 43760   0.609E+01    0.234E+01
DAV:   9    -0.337633435762E+03   -0.38882E+00   -0.89810E+00 42952   0.243E+01    0.233E+01
DAV:  10    -0.337655704856E+03   -0.22269E-01   -0.80999E-01 46120   0.602E+00    0.232E+01
DAV:  11    -0.337594590900E+03    0.61114E-01   -0.37319E-01 42904   0.539E+00    0.262E+01
DAV:  12    -0.337518920415E+03    0.75670E-01   -0.21982E+00 39160   0.112E+01    0.150E+01
DAV:  13    -0.337642424534E+03   -0.12350E+00   -0.15669E+00 41336   0.857E+00    0.140E+01
DAV:  14    -0.337327416166E+03    0.31501E+00   -0.55337E-01 43624   0.668E+00    0.187E+01
DAV:  15    -0.337318952968E+03    0.84632E-02   -0.92489E-02 38528   0.192E+00    0.187E+01
DAV:  16    -0.337308708204E+03    0.10245E-01   -0.11068E-02 45680   0.825E-01    0.198E+01
DAV:  17    -0.337306665371E+03    0.20428E-02   -0.56416E-03 44976   0.508E-01    0.205E+01
DAV:  18    -0.337307333934E+03   -0.66856E-03   -0.56061E-04 41536   0.154E-01    0.204E+01
DAV:  19    -0.337317041973E+03   -0.97080E-02   -0.39665E-03 41840   0.433E-01    0.208E+01
DAV:  20    -0.337314516956E+03    0.25250E-02   -0.59613E-03 42592   0.573E-01    0.196E+01
DAV:  21    -0.337313592156E+03    0.92480E-03   -0.20803E-03 43496   0.377E-01    0.206E+01
DAV:  22    -0.337316947772E+03   -0.33556E-02   -0.47640E-02 40392   0.145E+00    0.231E+01
DAV:  23    -0.337308640257E+03    0.83075E-02   -0.78652E-03 44104   0.587E-01    0.235E+01
DAV:  24    -0.337310415023E+03   -0.17748E-02   -0.38256E-01 39080   0.418E+00    0.136E+01
DAV:  25    -0.337341810023E+03   -0.31395E-01   -0.63683E-01 44240   0.502E+00    0.364E+00
DAV:  26    -0.337347808250E+03   -0.59982E-02   -0.42693E-02 38384   0.124E+00    0.441E+00
DAV:  27    -0.337344659555E+03    0.31487E-02   -0.75074E-03 44400   0.748E-01    0.341E+00
DAV:  28    -0.337344349967E+03    0.30959E-03   -0.37849E-03 42848   0.366E-01    0.371E+00
DAV:  29    -0.337346389547E+03   -0.20396E-02   -0.68737E-04 42632   0.215E-01    0.412E+00
DAV:  30    -0.337343895528E+03    0.24940E-02   -0.40669E-04 41808   0.208E-01    0.360E+00
DAV:  31    -0.337339488186E+03    0.44073E-02   -0.40171E-03 41128   0.476E-01    0.321E+00
DAV:  32    -0.337337879695E+03    0.16085E-02   -0.89598E-03 42520   0.734E-01    0.336E+00
DAV:  33    -0.337341030203E+03   -0.31505E-02   -0.12168E-02 43848   0.817E-01    0.356E+00
DAV:  34    -0.337343879463E+03   -0.28493E-02   -0.40053E-03 44776   0.448E-01    0.222E+00
DAV:  35    -0.337343590638E+03    0.28882E-03   -0.33404E-03 42704   0.406E-01    0.766E-01
DAV:  36    -0.337343242289E+03    0.34835E-03   -0.73754E-04 42136   0.161E-01    0.528E-01
DAV:  37    -0.337342965034E+03    0.27725E-03   -0.73463E-04 43456   0.179E-01    0.657E-01
DAV:  38    -0.337343056796E+03   -0.91762E-04   -0.27377E-04 43120   0.904E-02    0.624E-01
DAV:  39    -0.337343060155E+03   -0.33590E-05   -0.34716E-04 41736   0.142E-01    0.318E-01
DAV:  40    -0.337343063028E+03   -0.28729E-05   -0.72455E-05 35704   0.501E-02
   1 F= -.33734306E+03 E0= -.33733311E+03  d E =-.199054E-01  mag=     1.9999

SrTiO3, as DFT relaxed it:
Pm-3m; a 3.897, b 3.897, c 3.897, α 90.0, β 90.0, γ 90.0
Sr 1a 0.000 0.000 0.000
Ti 1b 0.500 0.500 0.500
O 3c 0.500 0.000 0.500
Sr has 12 O at 2.76 Å; Ti has 6 O at 1.95 Å.

The relaxation of SrTiO3 on the coarser k-mesh, printed by the script:
step  energy/eV  volume/Å³  force/(eV/Å)  pressure/GPa  cycles
   1  -69.40062     59.767             0        -1.803       8
   2  -69.40406     59.182             0         0.051      10

VASP's OSZICAR for SrTiO3, on the final 6×6×6 k-mesh:
       N       E                     dE             d eps       ncg     rms          rms(c)
DAV:   1    -0.694370584585E+02   -0.69437E+02   -0.95429E-01  2400   0.866E+00    0.730E+00
DAV:   2    -0.694224707117E+02    0.14588E-01   -0.84081E-02  3072   0.373E+00    0.432E+00
DAV:   3    -0.694247934792E+02   -0.23228E-02   -0.42350E-02  3184   0.237E+00    0.137E+00
DAV:   4    -0.694199428251E+02    0.48507E-02   -0.11657E-02  3360   0.127E+00    0.229E-01
DAV:   5    -0.694199394525E+02    0.33727E-05   -0.57242E-04  2448   0.142E-01    0.310E-01
DAV:   6    -0.694199454261E+02   -0.59736E-05   -0.40999E-05  2976   0.651E-02    0.153E-02
DAV:   7    -0.694199464689E+02   -0.10428E-05   -0.30991E-06  2480   0.120E-02
   1 F= -.69419946E+02 E0= -.69419946E+02  d E =-.674111E-17

The lowest states of the two searches for Sr4Ti2GeRuO12, in the potential:
group  atoms  Å³/atom  meV/atom
R-3m      40    11.55       0.0
P-4       40    11.55       0.0
P-4       40    11.55       0.0
Pmn21     40    11.56       0.7
R-3m      20    11.55       0.8
P1        40    11.54       1.4
P4        40    11.53       2.0
I41       40    11.57       2.5
P2/m      20    11.56       2.6
P2/m      20    11.56       2.6
Pmmm      20    11.55       4.8
P4        40    11.53       4.8

The lowest of them:
R-3m; a 5.462, b 5.462, c 53.642, α 90.0, β 90.0, γ 120.0
Sr 6c 0.000 0.000 0.813
Sr 6c 0.667 0.333 0.895
Sr 6c 0.000 0.000 0.936
Sr 6c 0.333 0.667 0.979
Ti 6c 0.333 0.667 0.915
Ti 3b 0.667 0.333 0.833
Ti 3a 0.000 0.000 0.000
Ge 6c 0.000 0.000 0.874
Ru 6c 0.667 0.333 0.958
O 18h 0.498 0.996 0.937
O 18h 0.163 0.327 0.895
O 18h 0.836 0.672 0.854
O 18h 0.499 0.998 0.688
Sr has 12 O at 2.71–2.78 Å; Ti has 6 O at 1.93–1.95 Å; Ge has 6 O at 1.89–1.90 Å; Ru has 6 O at 1.95–1.96 Å.

The lowest states of the two searches for Sr5Ti2Ge2RuO15, in the potential:
group  atoms  Å³/atom  meV/atom
R-3m      25    11.40       0.0
Amm2      50    11.40       0.0
P1        50    11.41       0.1
Cm        50    11.40       0.2
Cm        50    11.41       0.2
Pm        50    11.42       0.3
Amm2      50    11.40       0.8
Cc        50    11.41       1.0
Cm        50    11.40       1.0
C2/m      50    11.41       1.2
Cm        50    11.43       1.3
P1        50    11.42       1.6

The lowest of them:
R-3m; a 5.437, b 5.437, c 33.408, α 90.0, β 90.0, γ 120.0
Sr 6c 0.333 0.667 0.966
Sr 6c 0.333 0.667 0.768
Sr 3b 0.667 0.333 0.833
Ti 6c 0.667 0.333 0.932
Ge 6c 0.000 0.000 0.801
Ru 3a 0.000 0.000 0.000
O 18h 0.497 0.993 0.898
O 9d 0.167 0.333 0.833
O 18h 0.502 0.003 0.701
Sr has 12 O at 2.68–2.77 Å; Ti has 6 O at 1.92–1.95 Å; Ge has 6 O at 1.88–1.91 Å; Ru has 6 O at 1.96 Å.

The lowest states of the two searches for Sr7Ti3Ge2RuO19, in the potential:
group  atoms  Å³/atom  meV/atom
P1        64    15.00       0.0
P1        64    15.35       0.7
P1        64    14.87       2.5
P1        64    15.46       5.4
P1        64    14.88       5.6
P1        64    14.78       5.7
P1        64    14.89       6.6
P1        64    15.49       9.5
P1        32    15.58       9.9
P1        64    14.55      10.3
P1        32    15.11      13.0
P1        64    14.75      15.7

The lowest of them:
P1; a 8.449, b 9.130, c 12.580, α 94.4, β 92.0, γ 96.6
Sr 0.496 0.606 0.985
Sr 0.903 0.598 0.695
Sr 0.193 0.275 0.586
Sr 0.892 0.118 0.750
Sr 0.487 0.248 0.822
Sr 0.219 0.662 0.421
Sr 0.161 0.863 0.886
Sr 0.078 0.002 0.340
Sr 0.958 0.546 0.072
Sr 0.268 0.262 0.056
Sr 0.586 0.986 0.258
Sr 0.395 0.326 0.347
Sr 0.483 0.733 0.678
Sr 0.781 0.667 0.363
Ti 0.142 0.887 0.628
Ti 0.844 0.166 0.010
Ti 0.580 0.395 0.590
Ti 0.533 0.966 0.971
Ti 0.013 0.354 0.293
Ti 0.878 0.880 0.095
Ge 0.102 0.431 0.857
Ge 0.270 0.759 0.148
Ge 0.812 0.239 0.473
Ge 0.630 0.343 0.154
Ru 0.795 0.893 0.556
Ru 0.484 0.043 0.523
O 0.462 0.225 0.633
O 0.715 0.017 0.081
O 0.186 0.733 0.701
O 0.031 0.366 0.728
O 0.311 0.105 0.441
O 0.010 0.827 0.488
O 0.299 0.409 0.885
O 0.336 0.867 0.553
O 0.184 0.057 0.713
O 0.925 0.870 0.689
O 0.775 0.724 0.027
O 0.042 0.603 0.887
O 0.811 0.417 0.539
O 0.577 0.373 0.022
O 0.990 0.314 0.946
O 0.914 0.120 0.545
O 0.698 0.110 0.898
O 0.620 0.483 0.722
O 0.490 0.817 0.872
O 0.491 0.200 0.188
O 0.637 0.991 0.636
O 0.295 0.825 0.281
O 0.148 0.248 0.225
O 0.372 0.068 0.947
O 0.264 0.572 0.107
O 0.127 0.388 0.419
O 0.437 0.847 0.085
O 0.094 0.815 0.092
O 0.846 0.866 0.236
O 0.711 0.700 0.559
O 0.999 0.548 0.275
O 0.833 0.304 0.138
O 0.429 0.487 0.528
O 0.856 0.205 0.340
O 0.990 0.037 0.003
O 0.603 0.221 0.463
O 0.615 0.485 0.252
O 0.629 0.918 0.437
Sr has 5 to 7 O at 2.37–2.91 Å; Ti has 4 or 5 O at 1.73–2.19 Å, not counting any longer bonds; Ge has 4 O at 1.73–1.82 Å; Ru has 5 or 6 O at 1.83–2.17 Å; Ti–Ti contacts of 2.95–3.03 Å.

The lowest states of the two searches for Sr5Ti3Ge2RuO17, in the potential:
group  atoms  Å³/atom  meV/atom
P1        28    13.47       0.0
P1        28    13.57       0.0
P1        28    13.44       0.4
P1        56    13.46       0.4
P1        56    13.45       0.7
P1        56    13.52       4.0
P1        28    14.34      11.8
P1        56    14.28      16.0
P1        56    14.13      16.1
P1        56    14.13      16.3
P1        56    14.35      17.3
P1        56    14.06      18.3

The lowest of them:
P1; a 5.688, b 8.880, c 8.993, α 112.7, β 106.0, γ 101.9
Sr 0.162 0.912 0.991
Sr 0.848 0.733 0.523
Sr 0.963 0.531 0.118
Sr 0.191 0.255 0.862
Sr 0.355 0.048 0.468
Ti 0.817 0.191 0.218
Ti 0.462 0.560 0.728
Ti 0.619 0.975 0.807
Ge 0.606 0.784 0.141
Ge 0.396 0.340 0.286
Ru 0.935 0.399 0.584
O 0.204 0.650 0.725
O 0.892 0.809 0.295
O 0.157 0.160 0.264
O 0.325 0.789 0.180
O 0.721 0.158 0.389
O 0.640 0.935 0.056
O 0.863 0.186 0.995
O 0.714 0.767 0.769
O 0.965 0.430 0.369
O 0.483 0.215 0.114
O 0.561 0.583 0.958
O 0.595 0.455 0.516
O 0.725 0.996 0.647
O 0.248 0.325 0.630
O 0.292 0.984 0.733
O 0.378 0.504 0.233
O 0.881 0.403 0.777
Sr has 7 or 8 O at 2.40–2.92 Å; Ti has 4 to 6 O at 1.76–2.19 Å, not counting any longer bonds; Ge has 4 O at 1.72–1.81 Å; Ru has 6 O at 1.84–2.11 Å; Ti–Ru contacts of 2.72–2.87 Å.

The lowest states of the two searches for Sr5Ti3GeRuO15, in the potential:
group  atoms  Å³/atom  meV/atom
C2/m      50    11.60       0.0
Amm2      50    11.59       0.4
Ama2      50    11.60       0.4
Cmmm      50    11.59       0.6
Amm2      50    11.59       0.6
P1        50    11.60       0.9
Pm        50    11.62       1.1
Pm        50    11.61       1.9
Cm        50    11.61       2.4
Cm        50    11.62       2.7
Cm        50    11.61       2.7
Cm        50    11.60       3.0

The lowest of them:
C2/m; a 17.323, b 7.771, c 8.616, α 90.0, β 90.4, γ 90.0
Sr 8j 0.200 0.251 0.801
Sr 8j 0.398 0.755 0.603
Sr 4g 0.000 0.747 0.000
Ti 4i 0.250 0.000 0.504
Ti 4i 0.450 0.000 0.298
Ti 4i 0.348 0.500 0.898
Ge 4i 0.350 0.000 0.902
Ru 4i 0.451 0.500 0.302
O 4i 0.151 0.000 0.596
O 4i 0.301 0.000 0.704
O 4f 0.250 0.250 0.500
O 4i 0.447 0.000 0.804
O 4i 0.202 0.000 0.297
O 4i 0.350 0.000 0.402
O 2d 0.000 0.500 0.500
O 8j 0.451 0.245 0.299
O 4i 0.398 0.000 0.096
O 8j 0.151 0.746 0.098
O 4i 0.249 0.500 0.004
O 4i 0.401 0.500 0.105
O 4i 0.053 0.000 0.197
O 2c 0.000 0.000 0.500
Sr has 12 O at 2.69–2.80 Å; Ti has 6 O at 1.89–2.00 Å; Ge has 6 O at 1.87–1.91 Å; Ru has 6 O at 1.89–1.99 Å.

The lowest states of the two searches for Sr3TiGeRuO9, in the potential:
group  atoms  Å³/atom  meV/atom
I4/m      30    11.46       0.0
I4/m      30    11.46       0.0
I422      30    11.46       2.8
I422      30    11.46       2.8
P1        30    11.48       6.9
Cm        30    11.49       7.7
P21/c     60    11.49       7.8
P21/c     60    11.48       7.8
P21/c     60    11.49       8.4
P1        60    11.49       8.4
P1        60    11.48      10.4
Pc        60    11.49      11.7

The lowest of them:
I4/m; a 5.420, b 5.420, c 23.410, α 90.0, β 90.0, γ 90.0
Sr 8g 0.000 0.500 0.913
Sr 4d 0.000 0.500 0.750
Ti 4e 0.000 0.000 0.668
Ge 4e 0.000 0.000 0.832
Ru 2a 0.500 0.500 0.500
Ru 2b 0.000 0.000 0.500
O 8h 0.797 0.702 0.500
O 16i 0.259 0.250 0.668
O 4e 0.000 0.000 0.913
O 4e 0.000 0.000 0.586
O 4e 0.000 0.000 0.751
Sr has 12 O at 2.56–3.06 Å; Ti has 6 O at 1.91–1.95 Å; Ge has 6 O at 1.88–1.91 Å; Ru has 6 O at 1.95–2.03 Å.
